# Optical properties: NaFeCuO2, polymorph S33

The nominal charges in NaFeCuO2 are Na +1, Fe +2, Cu +1 and O -2.

Optical properties of NaFeCuO2 in polymorph S33
Structure: S33 (Cm), 60 atoms
Spins: collinear, with opposed sublattices, the lowest order found in this cell; U − J: Fe 2.7 eV, as calculated in VASP for this composition, chosen within the range tried to match HSE06's moment
No gap as relaxed, with no U and the relaxation's own spin order: S33 (Cm)
Method: independent electrons in r²SCAN+rVV10+U, with an assumed damping of 0.1 eV
Left out: excitons, local fields (not in the ±; a field response has them), transitions that need a phonon, spin–orbit coupling in the spectrum, bands over 22 eV up, transitions within an open shell, off-diagonal parts between bands

VASP, squared plasma energy along x, y, z (eV²; no gap; filling smeared by 0.2 eV)
2×2×2: 0.000, 0.000, 0.000
3×2×2: 0.004, 0.686, 0.008
4×2×2: 0.000, 3.041, 0.000
mean without 2×2×2, where symmetry cancels every velocity: 0.002, 1.863, 0.004
used in its place: principal plasma energies from a separate interpolation of the bands in BoltzTraP2 (their errors aren't in the ± below), along their own axes: 0.088 eV along (0.97, 0.00, 0.24), 0.873 eV along (-0.24, 0.00, 0.97) and 1.760 eV along (0.00, 1.00, 0.00)
no free electrons' plasma edge (ε₁ is already positive at 0.1 eV) along: x, z

First and highest prominent peaks of the mean ε₂ between bands from 0.3 to 10 eV
5.34 eV: 4.37
These are local peaks, and ε₂ between bands is larger at lower energies: 9.0 at 1 eV

Colour of reflected daylight (CIELAB)
L* 55, a* 5, b* 2

Values (of the mean spectrum of three close k-meshes; ± is their scatter, and at least the last digit; the count along a₂ and a₃ wasn't varied)
Plasma energy of the free electrons, as a root mean square (eV): 1.14
Least principal plasma energy (eV): 0.09
Greatest principal plasma energy (eV): 1.76
Plasma edge along y, where ε₁ first rises through zero (eV): 0.63 ± 0.15
Reflectance at 193 nm (%): 22.7 ± 2.2
Reflectance at 450 nm (%): 21.9 ± 1.9
Reflectance at 589 nm (%): 23.8 ± 1.5
Reflectance at 1550 nm (%): 36.4 ± 1.4

Wall time and hardware
r²SCAN+rVV10+U, self-consistent (for the spectrum), in VASP at 600 eV, 60 atoms of S33 (Cm), 50 k-points, 340 bands: 18842 s on 16 CPU cores (AMD EPYC)
r²SCAN+rVV10+U, dielectric function at the held density (for the spectrum), in VASP at 600 eV, 60 atoms of S33 (Cm), 6 k-points, 496 bands: 955 s on 16 CPU cores (AMD EPYC)
r²SCAN+rVV10+U, dielectric function at the held density (for the spectrum), in VASP at 600 eV, 60 atoms of S33 (Cm), 8 k-points, 496 bands: 1094 s on 16 CPU cores (AMD EPYC)
r²SCAN+rVV10+U, dielectric function at the held density (for the spectrum), in VASP at 600 eV, 60 atoms of S33 (Cm), 10 k-points, 496 bands: 1458 s on 16 CPU cores (AMD EPYC)
